# A search for the first reaction for F2-1: Ge2Bi3Sb3F32

Its self-consistent runs, the preliminary ones and those for corrections included. Energies and band edges depend on the cutoff and k-points, and different programs and functionals share no zero
| Program | Functional | Cutoff (eV) | Cell | Å³/atom | k-points | Energy (eV) | Pressure (GPa) | Largest force (eV/Å) |
| --- | --- | --- | --- | --- | --- | --- | --- | --- |
| VASP | r2scan+rvv10 (spin) | 500 | Sb2F10 | 16.310 | 19 | −107.47192 |  | 0.1253 |
| VASP | r2scan+rvv10 | 600 | Sb2F10 | 13.361 | 10 | −107.70286 | 0.010 | 0.0331 |
| VASP | r2scan+rvv10 | 600 | Sb2F10 | 13.405 | 14 | −107.70492 | −0.017 | 0.0069 |
| VASP | r2scan+rvv10 | 600 | Sb2F10 | 13.405 | 71 | −107.70511 | −0.055 | 0.0065 |
| VASP | r2scan+rvv10 (spin) | 500 | Bi2Ge2F14 | 14.236 | 8 | −229.93893 |  | 0.1703 |
| VASP | r2scan+rvv10 | 600 | Bi2Ge2F14 | 13.704 | 6 | −229.97059 | 0.041 | 0.0163 |
| VASP | r2scan+rvv10 | 600 | Bi2Ge2F14 | 13.704 | 28 | −229.97036 | 0.002 | 0.0164 |
| VASP | r2scan+rvv10 (spin) | 500 | Sb2Bi2F16 | 14.417 | 14 | −262.16200 |  | 0.1628 |
| VASP | r2scan+rvv10 | 600 | Sb2Bi2F16 | 14.295 | 7 | −262.17020 | 0.096 | 0.0370 |
| VASP | r2scan+rvv10 | 600 | Sb2Bi2F16 | 14.295 | 38 | −262.17056 | 0.316 | 0.0311 |
| VASP | r2scan+rvv10 (spin) | 500 | Sb1F5 | 14.772 | 11 | −53.83589 |  | 0.1006 |
| VASP | r2scan+rvv10 | 600 | Sb1F5 | 13.246 | 9 | −53.86921 | −0.037 | 0.0068 |
| VASP | r2scan+rvv10 | 600 | Sb1F5 | 13.246 | 42 | −53.87094 | 0.016 | 0.0086 |
| VASP | r2scan+rvv10 (spin) | 500 | In2P6 | 20.422 | 8 | −98.84855 |  | 0.1551 |
| VASP | r2scan+rvv10 | 600 | In2P6 | 20.115 | 12 | −98.85451 | 0.005 | 0.0146 |
| VASP | r2scan+rvv10 | 600 | In2P6 | 20.115 | 43 | −98.89200 | −0.147 | 0.0303 |
| VASP | r2scan+rvv10 (spin) | 500 | In1P1 | 25.702 | 10 | −31.77505 |  | 0.0000 |
| VASP | r2scan+rvv10 | 600 | In1P1 | 25.498 | 10 | −31.77584 | −0.017 | 0.0000 |
| VASP | r2scan+rvv10 | 600 | In1P1 | 25.498 | 20 | −31.80353 | −0.022 | 0.0000 |
| VASP | r2scan+rvv10 (spin) | 500 | In2P2 | 25.713 | 10 | −63.55590 |  | 0.0215 |
| VASP | r2scan+rvv10 | 600 | In2P2 | 25.526 | 8 | −63.48543 | −0.017 | 0.0019 |
| VASP | r2scan+rvv10 | 600 | In2P2 | 25.526 | 24 | −63.59063 | −0.103 | 0.0181 |
| VASP | r2scan+rvv10 (spin) | 500 | In1P1 | 20.687 | 10 | −31.31084 |  | 0.0000 |
| VASP | r2scan+rvv10 | 600 | In1P1 | 20.554 | 22 | −31.34427 | −0.024 | 0.0000 |
| VASP | r2scan+rvv10 | 600 | In1P1 | 20.554 | 104 | −31.33433 | −0.075 | 0.0000 |
| VASP | r2scan+rvv10 (spin) | 500 | Bi4F12 | 13.817 | 10 | −307.77685 |  | 0.0333 |
| VASP | r2scan+rvv10 | 600 | Bi4F12 | 13.250 | 9 | −307.81409 | −0.004 | 0.0356 |
| VASP | r2scan+rvv10 | 600 | Bi4F12 | 13.241 | 9 | −307.81111 | 0.091 | 0.0050 |
| VASP | r2scan+rvv10 | 600 | Bi4F12 | 13.241 | 24 | −307.81215 | 0.000 | 0.0053 |
| VASP | r2scan+rvv10 (spin) | 500 | In2F6 | 14.579 | 10 | −83.92895 |  | 0.0015 |
| VASP | r2scan+rvv10 | 600 | In2F6 | 13.927 | 6 | −83.92786 | 0.103 | 0.0012 |
| VASP | r2scan+rvv10 | 600 | In2F6 | 13.927 | 28 | −83.92798 | 0.041 | 0.0020 |
| VASP | r2scan+rvv10 (spin) | 500 | P2F10 | 15.727 | 8 | −79.41196 |  | 0.0758 |
| VASP | r2scan+rvv10 | 600 | P2F10 | 12.398 | 6 | −79.64574 | 0.040 | 0.0096 |
| VASP | r2scan+rvv10 | 600 | P2F10 | 12.420 | 6 | −79.64749 | 0.005 | 0.0014 |
| VASP | r2scan+rvv10 | 600 | P2F10 | 12.420 | 21 | −79.64761 | −0.054 | 0.0012 |
